# A pull to the peak of the stress for S26: Li5H2NO2

Its self-consistent runs. A gap that is reported also takes in k-points off these meshes
| Program | Functional | Cutoff (eV) | Cell | Å³/atom | k-points | Energy (eV) | Band edges on its mesh (eV) | Pressure (GPa) | Largest force (eV/Å) |
| --- | --- | --- | --- | --- | --- | --- | --- | --- | --- |
| Our DFT code | r2scan+rvv10 | 500 | Li30O12N6H12 | 7.793 | 21 | −15521.76319 | 2.3996 6.4059 | −0.582 | 0.0017 |
| Our DFT code | r2scan+rvv10 | 500 | Li30O12N6H12 | 7.872 | 21 | −15521.74316 | 2.3206 6.2819 | −1.196 | 0.0009 |
| Our DFT code | r2scan+rvv10 | 500 | Li30O12N6H12 | 7.872 | 21 | −15521.74987 | 2.3342 6.2642 | −1.053 | 0.0008 |
| Our DFT code | r2scan+rvv10 | 500 | Li30O12N6H12 | 7.793 | 21 | −15521.75106 | 2.3923 6.4138 | −0.647 | 0.0006 |
| Our DFT code | r2scan+rvv10 | 500 | Li30O12N6H12 | 7.793 | 21 | −15521.75231 | 2.4054 6.4014 | −0.574 | 0.0012 |
| Our DFT code | r2scan+rvv10 | 500 | Li30O12N6H12 | 7.793 | 21 | −15521.74970 | 2.4173 6.4020 | −0.590 | 0.0014 |
| Our DFT code | r2scan+rvv10 | 500 | Li30O12N6H12 | 7.796 | 21 | −15521.76324 | 2.3978 6.4010 | −0.593 | 0.0020 |
| Our DFT code | r2scan+rvv10 | 500 | Li30O12N6H12 | 7.900 | 21 | −15521.41418 | 2.2911 6.2690 | −1.503 | 0.0008 |
| Our DFT code | r2scan+rvv10 | 500 | Li30O12N6H12 | 7.974 | 21 | −15521.42431 | 2.2268 6.1521 | −2.005 | 0.0020 |
| Our DFT code | r2scan+rvv10 | 500 | Li30O12N6H12 | 8.207 | 21 | −15520.45757 | 2.0215 5.8542 | −3.652 | 0.0030 |
| Our DFT code | r2scan+rvv10 | 500 | Li30O12N6H12 | 8.182 | 21 | −15520.46424 | 2.0384 5.9011 | −3.569 | 0.0061 |
| Our DFT code | r2scan+rvv10 | 500 | Li30O12N6H12 | 8.383 | 21 | −15519.04898 | 1.8405 5.7388 | −3.112 | 0.0045 |
| Our DFT code | r2scan+rvv10 | 500 | Li30O12N6H12 | 8.470 | 21 | −15519.09197 | 1.7787 5.6426 | −3.392 | 0.0048 |
| Our DFT code | r2scan+rvv10 | 500 | Li30O12N6H12 | 8.484 | 21 | −15519.09827 | 1.7638 5.6240 | −3.394 | 0.0049 |
| Our DFT code | r2scan+rvv10 | 500 | Li30O12N6H12 | 8.487 | 21 | −15519.10045 | 1.7596 5.6215 | −3.376 | 0.0049 |
| Our DFT code | r2scan+rvv10 | 500 | Li30O12N6H12 | 8.079 | 21 | −15521.00477 | 2.1260 6.0068 | −2.777 | 0.0028 |
| Our DFT code | r2scan+rvv10 | 500 | Li30O12N6H12 | 8.094 | 21 | −15521.00548 | 2.1151 5.9854 | −2.851 | 0.0092 |
| Our DFT code | r2scan+rvv10 | 500 | Li30O12N6H12 | 8.335 | 21 | −15519.79438 | 1.9069 5.7453 | −4.477 | 0.0035 |
| Our DFT code | r2scan+rvv10 | 500 | Li30O12N6H12 | 8.299 | 21 | −15519.80179 | 1.9403 5.7997 | −4.290 | 0.0061 |
| Our DFT code | r2scan+rvv10 | 500 | Li30O12N6H12 | 8.288 | 21 | −15519.80263 | 1.9482 5.8205 | −4.240 | 0.0051 |
| Our DFT code | r2scan+rvv10 | 500 | Li30O12N6H12 | 8.235 | 21 | −15520.14836 | 1.9944 5.8643 | −3.940 | 0.0033 |
| Our DFT code | r2scan+rvv10 | 500 | Li30O12N6H12 | 8.340 | 21 | −15519.43506 | 1.8903 5.7568 | −4.267 | 0.0022 |
| Our DFT code | r2scan+rvv10 | 500 | Li30O12N6H12 | 8.363 | 21 | −15519.43600 | 1.8725 5.7217 | −4.361 | 0.0074 |
